# A search for the whole electrode reaction for F1-1: Ta5Sb4As5Se8N18

Its self-consistent runs, the preliminary ones and those for corrections included. Energies and band edges depend on the cutoff and k-points, and different programs and functionals share no zero
| Program | Functional | Cutoff (eV) | Cell | Å³/atom | k-points | Energy (eV) | Pressure (GPa) | Largest force (eV/Å) |
| --- | --- | --- | --- | --- | --- | --- | --- | --- |
| VASP | r2scan+rvv10 (spin) | 500 | N4 | 22.291 | 15 | −36.05273 |  | 0.8849 |
| VASP | r2scan+rvv10 | 600 | N4 | 20.298 | 9 | −36.10098 | 0.019 | 0.0264 |
| VASP | r2scan+rvv10 | 600 | N4 | 20.013 | 9 | −36.10137 | 0.050 | 0.0315 |
| VASP | r2scan+rvv10 | 600 | N4 | 20.013 | 39 | −36.10162 | −0.013 | 0.0309 |
| VASP | r2scan+rvv10 (spin) | 500 | As8Se12 | 28.548 | 6 | −286.93669 |  | 0.0771 |
| VASP | r2scan+rvv10 | 600 | As8Se12 | 26.401 | 4 | −287.04449 | 0.012 | 0.0068 |
| VASP | r2scan+rvv10 | 600 | As8Se12 | 26.401 | 17 | −287.13585 | −0.040 | 0.0973 |
| VASP | r2scan+rvv10 (spin) | 500 | Ta6N10 | 12.748 | 11 | −415.10349 |  | 0.1757 |
| VASP | r2scan+rvv10 | 600 | Ta6N10 | 12.735 | 8 | −415.10225 | 0.034 | 0.0127 |
| VASP | r2scan+rvv10 | 600 | Ta6N10 | 12.735 | 28 | −415.14950 | −0.035 | 0.0281 |
| VASP | r2scan+rvv10 (spin) | 500 | Sb8Se12 | 29.116 | 8 | −378.35969 |  | 0.1003 |
| VASP | r2scan+rvv10 | 600 | Sb8Se12 | 28.109 | 4 | −378.30953 | −0.009 | 0.0081 |
| VASP | r2scan+rvv10 | 600 | Sb8Se12 | 28.109 | 15 | −378.35303 | −0.009 | 0.0718 |
| VASP | r2scan+rvv10 (spin) | 500 | Li6As2 | 15.905 | 10 | −59.47556 |  | 0.0270 |
| VASP | r2scan+rvv10 | 600 | Li6As2 | 15.836 | 8 | −59.46528 | −0.003 | 0.0033 |
| VASP | r2scan+rvv10 | 600 | Li6As2 | 15.836 | 24 | −59.50529 | −0.176 | 0.0012 |
| VASP | r2scan+rvv10 (spin) | 500 | Li6Sb2 | 19.622 | 8 | −80.78822 |  | 0.0083 |
| VASP | r2scan+rvv10 | 600 | Li6Sb2 | 19.623 | 8 | −80.82006 | 0.003 | 0.0025 |
| VASP | r2scan+rvv10 | 600 | Li6Sb2 | 19.623 | 24 | −80.86803 | −0.196 | 0.0038 |
| VASP | r2scan+rvv10 (spin) | 500 | Li2Se1 | 17.959 | 10 | −26.54861 |  | 0.0000 |
| VASP | r2scan+rvv10 | 600 | Li2Se1 | 17.710 | 8 | −26.54874 | −0.004 | 0.0000 |
| VASP | r2scan+rvv10 | 600 | Li2Se1 | 17.710 | 20 | −26.55889 | −0.231 | 0.0000 |
| VASP | r2scan+rvv10 (spin) | 500 | Li16Ta4N12 | 10.463 | 8 | −409.85185 |  | 0.1048 |
| VASP | r2scan+rvv10 | 600 | Li16Ta4N12 | 10.366 | 6 | −409.97315 | 0.006 | 0.0207 |
| VASP | r2scan+rvv10 | 600 | Li16Ta4N12 | 10.366 | 17 | −409.97314 | 0.004 | 0.0201 |
| VASP | r2scan+rvv10 (spin) | 500 | Li14Ta2N8 | 9.998 | 8 | −252.50988 |  | 0.0643 |
| VASP | r2scan+rvv10 | 600 | Li14Ta2N8 | 9.820 | 7 | −252.60485 | −0.034 | 0.0122 |
| VASP | r2scan+rvv10 | 600 | Li14Ta2N8 | 9.820 | 18 | −252.60534 | 0.012 | 0.0125 |
